# Thermal expansion and heat capacity: Rb3SrCaCdCl9, polymorph F2

The nominal charges in Rb3SrCaCdCl9 are Rb +1, Sr +2, Ca +2, Cd +2 and Cl -1.

Thermal expansion and heat capacity of polymorph F2, from harmonic phonons in the learned potential
Polymorph F2 is an ensemble of orderings. The values are for ordering F2-371 (P1, 60 atoms) and ordering F2-1 (P-1, 60 atoms), which stand for 71% and 12% of its weight at 300 K, each for itself and for any uncalculated orderings that are assigned to it. Its values are their averages with those weights, scaled to add up to one, at every temperature, and a spread is their weighted standard deviation. Each is a periodic ordering, so disorder within a crystal isn't included.
| At 300 K | Value | Error bar | The bar covers | Spread among orderings |
| --- | --- | --- | --- | --- |
| Volume expansion, first order (10⁻⁶/K) | 71.5 | ±13.4 | supercell, mesh and strain; the two theories | 0.2 |
| Volume expansion, quasi-harmonic over volume (10⁻⁶/K) | 84.8 | ±13.4 | the two theories; the fit's range | 0.3 |
| Grüneisen parameter, αBV/Cv | 1.26 | ±0.24 | supercell, mesh and strain; the two theories | 0.00 |
| Cp (J/(K mol of atoms)) | 24.67 | ±0.25 | supercell, mesh and strain; the expansion's bar | 0.00 |
| Vibrational entropy (J/(K mol of atoms)) | 40.74 | ±0.03 | supercell, mesh and strain | 0.00 |
| Static bulk modulus (GPa) | 24.7 | ±0.1 | supercell, mesh and strain | 0.0 |
| Bulk modulus, quasi-harmonic over volume (GPa) | 21.5 | ±0.2 | the fit's range | 0.0 |
| Cp (J/(g K)) | 0.454 | ±0.005 | supercell, mesh and strain; the expansion's bar | 0.000 |
| Debye temperature of the hot limit, from the mean square frequency (K) | 269 | not calculated | nothing | 0 |

Linear expansion of ordering F2-371 at 300 K, to first order (10⁻⁶/K)
| Run | Along a | Along b | Along c | Least principal value | Middle | Greatest |
| --- | --- | --- | --- | --- | --- | --- |
| Main | 31.6 | 19.6 | 21.3 | 17.6 | 21.7 | 32.1 |
| Repeated with other settings | 35.3 | 17.6 | 21.4 | 15.1 | 21.4 | 36.4 |

Against temperature
| T (K) | Volume expansion, first order (10⁻⁶/K) | Volume expansion, quasi-harmonic over volume (10⁻⁶/K) | Cp, first order (J/(g K)) | Bulk modulus, quasi-harmonic over volume (GPa) |
| --- | --- | --- | --- | --- |
| 100 | 55.1 | 59.7 | 0.342 | 23.6 |
| 200 | 68.3 | 77.0 | 0.429 | 22.6 |
| 300 | 71.5 | 84.8 | 0.454 | 21.5 |
| 400 | 72.7 | 91.2 | 0.466 | 20.4 |
| 600 | 73.6 | 105.0 | 0.481 | 18.2 |

Sources of the error bar on the first-order volume expansion of ordering F2-371, added in quadrature
| Source | Arithmetic | Change (10⁻⁶/K) |
| --- | --- | --- |
| supercell, mesh and strain | 72.98 − 71.42 | 1.56 |
| the two theories | 84.70 − 71.42 | 13.28 |

Limits and warnings
Each error bar is the weighted mean of the orderings' own.
No bar covers anharmonicity beyond the quasi-harmonic level or the functional's error.
In ordering F2-371 46% of the rms force at 600 K isn't harmonic, so its values at that temperature and above are rough.
For Cd in ordering F2-371 41% of the rms force isn't harmonic at 300 K, so that element's motion is rough from there.
In ordering F2-1 49% of the rms force at 600 K isn't harmonic, so its values at that temperature and above are rough.
No separate long-range electric term is added to the phonons, so the splitting of longitudinal from transverse optical modes is missing at Γ and rough near it.
Values above room temperature assume that the phase survives.

Wall time and hardware
The relaxation and the phonons at rest, under strain and at each volume, with their tests, in the learned potential, for ordering F2-371 (60 atoms in the cell): 62 s on one H100 and 20 CPU cores, both shared with up to five other calculations.
The relaxation and the phonons at rest, under strain and at each volume, with their tests, in the learned potential, for ordering F2-1 (60 atoms in the cell): 40 s on one H100 and 20 CPU cores, both shared with up to five other calculations.
